# Phonons of GeSe2 in DFT: LiLaYGe3Se9Cl

Calculated with VASP (r²SCAN+rVV10) and phonopy.

## The displacements

| Run | Atom | Displacement (Å) | Energy above the undisplaced cell (meV) | Restoring force over displacement (eV/Å²) | Electronic steps |
| --- | --- | --- | --- | --- | --- |
| 1 | Ge 1 | 0.0092 −0.0092 −0.0152 | 2.54 | 12.436 | 12 |
| 2 | Se 17 | 0.0092 −0.0092 −0.0152 | 0.82 | 3.755 | 12 |
| 3 | Se 17 | −0.0200 0.0000 0.0000 | 1.43 | 7.266 | 12 |
| 4 | Ge 1 | −0.0092 0.0092 0.0152 | 2.63 | 13.232 | 12 |
| 5 | Se 17 | −0.0092 0.0092 0.0152 | 0.65 | 3.736 | 12 |
| 6 | Se 17 | 0.0200 0.0000 0.0000 | 1.43 | 7.228 | 5 |

Run 6 was minimised directly and then finished from those orbitals by the usual algorithm, whose steps are the ones counted.

## The run that the report quotes

```
DAV:   6    -0.682744268108E+03    0.25089E-03   -0.21353E-03  6800   0.325E-01    0.650E-02
DAV:   7    -0.682744266814E+03    0.12937E-05   -0.49563E-04  6616   0.403E-01    0.237E-02
DAV:   8    -0.682744257032E+03    0.97823E-05   -0.14695E-04  6384   0.992E-02    0.249E-02
DAV:   9    -0.682744262534E+03   -0.55016E-05   -0.48253E-05  4176   0.471E-02    0.200E-02
DAV:  10    -0.682744264433E+03   -0.18995E-05   -0.31237E-06  3184   0.156E-02    0.167E-02
DAV:  11    -0.682744269434E+03   -0.50007E-05   -0.25808E-06  3048   0.381E-02    0.372E-03
DAV:  12    -0.682744269508E+03   -0.74404E-07   -0.31322E-06  2864   0.268E-02
   1 F= -.68274427E+03 E0= -.68274427E+03  d E =-.292759E-17
```

```
  FREE ENERGIE OF THE ION-ELECTRON SYSTEM (eV)
  ---------------------------------------------------
  free  energy   TOTEN  =      -682.74426951 eV

  energy  without entropy=     -682.74426951  energy(sigma->0) =     -682.74426951
 POSITION                                       TOTAL-FORCE (eV/Angst)
 -----------------------------------------------------------------------------------
     -0.00918      2.91406     -2.39299         0.142804     -0.141894     -0.176132
     -5.80976      2.90488     -2.40821        -0.005174      0.001495     -0.000036
      0.00000      8.71464     -2.40821         0.000709      0.000597     -0.000028
     -5.80976      8.71464     -2.40821        -0.001060     -0.000093     -0.001631
      2.90488     -0.00000     -7.22463        -0.001427      0.005244      0.005997
     -2.90488     -0.00000     -7.22463        -0.000827      0.002254      0.001462
      2.90488      5.80976     -7.22463        -0.008460     -0.000703      0.004275
     -2.90488      5.80976     -7.22463         0.001508     -0.002303     -0.000343
     -2.90488      2.90488      0.00000        -0.028051     -0.022009      0.022490
     -8.71464      2.90488      0.00000        -0.004809     -0.010543      0.001389
     -2.90488      8.71464      0.00000        -0.000448      0.001393     -0.000565
     -8.71464      8.71464      0.00000        -0.003613     -0.000018      0.002194
      0.00000      0.00000     -4.81642        -0.001997      0.015420      0.015308
     -5.80976      0.00000     -4.81642         0.000205      0.000639      0.000273
      0.00000      5.80976     -4.81642         0.009748     -0.007534      0.008387
     -5.80976      5.80976     -4.81642        -0.001207      0.003795      0.001329
     -4.35732      1.46895     -1.20411         0.006920      0.010291      0.000180
    -10.16708      1.46895     -1.20411        -0.018647      0.040098     -0.003171
     -4.35732      7.27871     -1.20411         0.000005      0.007197      0.000750
    -10.16708      7.27871     -1.20411         0.001714      0.007411     -0.000862
     -1.45244     -1.43593     -6.02053        -0.000156      0.006803     -0.001329
     -7.26220     -1.43593     -6.02053        -0.000145      0.005775     -0.000780
     -1.45244      4.37383     -6.02053        -0.001702      0.008039     -0.000380
     -7.26220      4.37383     -6.02053        -0.000079      0.006561     -0.000896
     -1.43593      1.45244     -3.61232         0.028458      0.031247      0.030579
     -7.24569      1.45244     -3.61232         0.006598      0.000988      0.000429
     -1.43593      7.26220     -3.61232         0.005373      0.001679     -0.000196
     -7.24569      7.26220     -3.61232         0.006594     -0.000430      0.000256
      1.46895     -1.45244     -8.42874         0.010833     -0.001763     -0.006819
     -4.34081     -1.45244     -8.42874         0.009190     -0.000425      0.001755
      1.46895      4.35732     -8.42874         0.007985      0.000708      0.000033
     -4.34081      4.35732     -8.42874         0.007153     -0.000630     -0.000650
      1.43593     -1.45244     -3.61232        -0.005453     -0.003041     -0.000005
     -4.37383     -1.45244     -3.61232        -0.006031      0.000280      0.000963
      1.43593      4.35732     -3.61232        -0.058827     -0.027298      0.035188
     -4.37383      4.35732     -3.61232        -0.005969     -0.002321     -0.000710
      4.34081     -4.35732     -8.42874        -0.000557      0.004030     -0.003608
     -1.46895     -4.35732     -8.42874        -0.004388      0.001224      0.001456
      4.34081      1.45244     -8.42874        -0.005499     -0.001353     -0.000604
     -1.46895      1.45244     -8.42874        -0.006021     -0.000316      0.000050
     -1.45244      4.34081     -1.20411        -0.081854      0.105363      0.071767
     -7.26220      4.34081     -1.20411         0.002439     -0.005594     -0.000940
     -1.45244     10.15057     -1.20411        -0.001191     -0.006638      0.000044
     -7.26220     10.15057     -1.20411         0.001014     -0.006826     -0.000074
      1.45244      1.43593     -6.02053         0.002958     -0.008637     -0.001818
     -4.35732      1.43593     -6.02053        -0.000664     -0.007127     -0.000818
      1.45244      7.24569     -6.02053         0.003007     -0.004332     -0.004598
     -4.35732      7.24569     -6.02053        -0.000961     -0.006702      0.000439
 -----------------------------------------------------------------------------------
    total drift:                               -0.019316     -0.008972      0.007571
```

## Frequencies at the wave vectors that the supercell holds, in THz

(0.000, 0.500, 0.500): 1.02 1.27 1.85 1.93 2.10 2.62 2.71 3.19 3.31 4.11 5.72 6.22 7.46 7.90 7.99 8.70 8.80 9.26

(0.000, 0.000, 0.500): 1.53 1.53 2.14 2.14 2.70 2.70 2.78 2.78 3.18 3.18 6.03 6.03 7.83 7.83 8.01 8.01 9.54 9.54

(0.500, 0.500, 0.500): 1.57 1.57 1.74 1.74 2.12 2.12 2.87 2.87 4.05 4.05 6.03 6.03 7.56 7.56 8.64 8.64 8.89 8.89
